# A search for the voltage window for S3: Cs3ReS3F

Its self-consistent runs, the preliminary ones and those for corrections included. Energies and band edges depend on the cutoff and k-points, and different programs and functionals share no zero
| Program | Functional | Cutoff (eV) | Cell | Å³/atom | k-points | Energy (eV) | Pressure (GPa) | Largest force (eV/Å) |
| --- | --- | --- | --- | --- | --- | --- | --- | --- |
| VASP | r2scan+rvv10 (spin) | 500 | Cs1F1 | 27.188 | 10 | −34.88713 |  | 0.0000 |
| VASP | r2scan+rvv10 | 600 | Cs1F1 | 26.352 | 8 | −34.88631 | 0.009 | 0.0000 |
| VASP | r2scan+rvv10 | 600 | Cs1F1 | 26.352 | 20 | −34.88631 | 0.047 | 0.0000 |
| VASP | r2scan+rvv10 (spin) | 500 | Cs4S4 | 35.303 | 9 | −145.53851 |  | 0.0301 |
| VASP | r2scan+rvv10 | 600 | Cs4S4 | 33.747 | 6 | −145.56641 | 0.004 | 0.0045 |
| VASP | r2scan+rvv10 | 600 | Cs4S4 | 33.747 | 24 | −145.56533 | 0.035 | 0.0080 |
| VASP | r2scan+rvv10 (spin) | 500 | Cs10Re6S14 | 31.865 | 6 | −727.60148 |  | 0.3788 |
| VASP | r2scan+rvv10 | 600 | Cs10Re6S14 | 30.495 | 3 | −727.82305 | −0.036 | 0.0174 |
| VASP | r2scan+rvv10 | 600 | Cs10Re6S14 | 30.495 | 14 | −727.82356 | 0.014 | 0.0444 |
| VASP | r2scan+rvv10 (spin) | 500 | Cs8Re4S16 | 33.968 | 5 | −578.44146 |  | 0.2283 |
| VASP | r2scan+rvv10 (spin) | 600 | Cs8Re4S16 | 32.121 | 6 | −578.66062 | 0.014 | 0.0132 |
| VASP | r2scan+rvv10 | 500 | Cs8Re4S16 | 32.121 | 12 | −578.18817 |  | 0.0853 |
| VASP | r2scan+rvv10 (spin) | 500 | Cs8Re4S16 | 32.121 | 12 | −578.61708 |  | 0.0150 |
| VASP | r2scan+rvv10 (spin) | 500 | Cs8Re4S16 | 32.121 | 12 | −578.54553 |  | 0.0305 |
| VASP | r2scan+rvv10 (spin) | 500 | Cs8Re4S16 | 32.121 | 12 | −578.54071 |  | 0.0310 |
| VASP | r2scan+rvv10 (spin) | 500 | Cs8Re4S16 | 32.121 | 12 | −578.52945 |  | 0.0327 |
| VASP | r2scan+rvv10 (spin) | 600 | Cs8Re4S16 | 32.121 | 18 | −578.65386 | 0.065 | 0.0159 |
| VASP | r2scan+rvv10 (spin) | 500 | Cs2S2 | 43.196 | 11 | −72.72184 |  | 0.0290 |
| VASP | r2scan+rvv10 | 600 | Cs2S2 | 41.530 | 8 | −72.73370 | 0.013 | 0.0048 |
| VASP | r2scan+rvv10 | 600 | Cs2S2 | 41.530 | 30 | −72.73463 | 0.031 | 0.0054 |
| VASP | r2scan+rvv10 (spin) | 500 | Cs8S4 | 40.721 | 6 | −256.58176 |  | 0.0340 |
| VASP | r2scan+rvv10 | 600 | Cs8S4 | 39.059 | 6 | −256.61967 | −0.000 | 0.0075 |
| VASP | r2scan+rvv10 | 600 | Cs8S4 | 39.059 | 16 | −256.62261 | −0.002 | 0.0079 |
| VASP | r2scan+rvv10 (spin) | 500 | Cs4Li4F8 | 17.728 | 8 | −192.69792 |  | 0.0630 |
| VASP | r2scan+rvv10 | 600 | Cs4Li4F8 | 17.298 | 6 | −192.70130 | 0.022 | 0.0160 |
| VASP | r2scan+rvv10 | 600 | Cs4Li4F8 | 17.298 | 24 | −192.70103 | 0.005 | 0.0160 |
